# Tests for magnetic moments: KRbNb3TlO9

The nominal charges in KRbNb3TlO9 are K +1, Rb +1, Nb +5, Tl +1 and O -2.

Our DFT code, spin-polarised r²SCAN, polymorph F1 (state F1-2), seeded moments: parallel (some lines and columns)
Crystal: 60 atoms, lattice volume = 876.433 Å³
Starting moments: Σ|m| = 60 μB on 60 of 60 sites
SCF iter   1: F=-140365.726604 eV  dr2=8.06e1  M=0.000 μB ∫|m|=8.605 μB
SCF iter   2: F=-140398.073483 eV  dr2=2.51e1  M=0.000 μB ∫|m|=6.561 μB
SCF iter  10: F=-140409.930745 eV  dr2=5.09e-5  M=0.000 μB ∫|m|=0.407 μB
SCF iter  19: F=-140409.933066 eV  dr2=7.20e-11  M=0.000 μB ∫|m|=0.000 μB
SCF converged after 19 iterations
Magnetization: 0.0000 μB (248.0000 up, 248.0000 down)
Absolute magnetization: 0.0001 μB (∫|ρ↑−ρ↓|, with the PAW one-centre terms)
E sigma→0 (E₀):  -140409.933066 eV

Our DFT code, spin-polarised r²SCAN, polymorph F1 (state F1-2), seeded moments: opposed 1 (some lines and columns)
Crystal: 60 atoms, lattice volume = 876.433 Å³
Starting moments: Σ|m| = 60 μB on 60 of 60 sites
SCF iter   1: F=-140366.195821 eV  dr2=7.81e1  M=0.000 μB ∫|m|=10.543 μB
SCF iter   2: F=-140397.310443 eV  dr2=2.48e1  M=0.000 μB ∫|m|=8.961 μB
SCF iter  11: F=-140409.932833 eV  dr2=9.99e-5  M=0.000 μB ∫|m|=0.084 μB
SCF iter  20: F=-140409.933066 eV  dr2=3.44e-11  M=0.000 μB ∫|m|=0.000 μB
SCF converged after 20 iterations
Magnetization: 0.0000 μB (248.0000 up, 248.0000 down)
Absolute magnetization: 0.0000 μB (∫|ρ↑−ρ↓|, with the PAW one-centre terms)
E sigma→0 (E₀):  -140409.933066 eV

Our DFT code, spin-polarised r²SCAN, polymorph F1 (state F1-2), seeded moments: opposed 2 (some lines and columns)
Crystal: 60 atoms, lattice volume = 876.433 Å³
Starting moments: Σ|m| = 60 μB on 60 of 60 sites
SCF iter   1: F=-140365.888582 eV  dr2=7.86e1  M=0.000 μB ∫|m|=10.291 μB
SCF iter   2: F=-140397.325274 eV  dr2=2.49e1  M=0.000 μB ∫|m|=8.611 μB
SCF iter  11: F=-140409.932834 eV  dr2=8.01e-5  M=0.000 μB ∫|m|=0.091 μB
SCF iter  20: F=-140409.933066 eV  dr2=3.58e-11  M=0.000 μB ∫|m|=0.000 μB
SCF converged after 20 iterations
Magnetization: 0.0000 μB (248.0000 up, 248.0000 down)
Absolute magnetization: 0.0000 μB (∫|ρ↑−ρ↓|, with the PAW one-centre terms)
E sigma→0 (E₀):  -140409.933066 eV

Our DFT code, spin-polarised r²SCAN, polymorph S1401, seeded moments: parallel (some lines and columns)
Crystal: 60 atoms, lattice volume = 990.719 Å³
Starting moments: Σ|m| = 60 μB on 60 of 60 sites
SCF iter   1: F=-140345.539110 eV  dr2=1.09e2  M=0.000 μB ∫|m|=8.842 μB
SCF iter   2: F=-140394.563387 eV  dr2=3.05e1  M=0.000 μB ∫|m|=6.743 μB
SCF iter  11: F=-140410.308303 eV  dr2=5.76e-5  M=0.000 μB ∫|m|=0.157 μB
SCF iter  20: F=-140410.308704 eV  dr2=2.50e-11  M=0.000 μB ∫|m|=0.000 μB
SCF converged after 20 iterations
Magnetization: 0.0000 μB (248.0000 up, 248.0000 down)
Absolute magnetization: 0.0000 μB (∫|ρ↑−ρ↓|, with the PAW one-centre terms)
E sigma→0 (E₀):  -140410.308704 eV

Our DFT code, spin-polarised r²SCAN, polymorph S1401, seeded moments: opposed 1 (some lines and columns)
Crystal: 60 atoms, lattice volume = 990.719 Å³
Starting moments: Σ|m| = 60 μB on 60 of 60 sites
SCF iter   1: F=-140346.121201 eV  dr2=1.06e2  M=0.000 μB ∫|m|=10.503 μB
SCF iter   2: F=-140393.894576 eV  dr2=3.02e1  M=0.000 μB ∫|m|=8.899 μB
SCF iter  11: F=-140410.308393 eV  dr2=7.43e-5  M=0.000 μB ∫|m|=0.108 μB
SCF iter  20: F=-140410.308704 eV  dr2=5.83e-11  M=0.000 μB ∫|m|=0.000 μB
SCF converged after 20 iterations
Magnetization: 0.0000 μB (248.0000 up, 248.0000 down)
Absolute magnetization: 0.0001 μB (∫|ρ↑−ρ↓|, with the PAW one-centre terms)
E sigma→0 (E₀):  -140410.308704 eV

Our DFT code, spin-polarised r²SCAN, polymorph S1401, seeded moments: opposed 2 (some lines and columns)
Crystal: 60 atoms, lattice volume = 990.719 Å³
Starting moments: Σ|m| = 60 μB on 60 of 60 sites
SCF iter   1: F=-140345.955681 eV  dr2=1.06e2  M=0.000 μB ∫|m|=10.129 μB
SCF iter   2: F=-140393.941458 eV  dr2=3.02e1  M=0.000 μB ∫|m|=8.492 μB
SCF iter  11: F=-140410.308397 eV  dr2=7.51e-5  M=0.000 μB ∫|m|=0.111 μB
SCF iter  20: F=-140410.308704 eV  dr2=5.57e-11  M=0.000 μB ∫|m|=0.000 μB
SCF converged after 20 iterations
Magnetization: 0.0000 μB (248.0000 up, 248.0000 down)
Absolute magnetization: 0.0001 μB (∫|ρ↑−ρ↓|, with the PAW one-centre terms)
E sigma→0 (E₀):  -140410.308704 eV

Our DFT code, spin-polarised r²SCAN, polymorph S1464, seeded moments: parallel (some lines and columns)
Crystal: 60 atoms, lattice volume = 963.996 Å³
Starting moments: Σ|m| = 60 μB on 60 of 60 sites
SCF iter   1: F=-140352.360904 eV  dr2=1.03e2  M=0.000 μB ∫|m|=8.719 μB
SCF iter   2: F=-140394.116573 eV  dr2=3.20e1  M=0.000 μB ∫|m|=6.642 μB
SCF iter  10: F=-140410.283545 eV  dr2=1.08e-4  M=0.000 μB ∫|m|=0.444 μB
SCF iter  19: F=-140410.286343 eV  dr2=1.09e-10  M=0.000 μB ∫|m|=0.000 μB
SCF converged after 19 iterations
Magnetization: 0.0000 μB (248.0000 up, 248.0000 down)
Absolute magnetization: 0.0001 μB (∫|ρ↑−ρ↓|, with the PAW one-centre terms)
E sigma→0 (E₀):  -140410.286343 eV

Our DFT code, spin-polarised r²SCAN, polymorph S1464, seeded moments: opposed 1 (some lines and columns)
Crystal: 60 atoms, lattice volume = 963.996 Å³
Starting moments: Σ|m| = 60 μB on 60 of 60 sites
SCF iter   1: F=-140352.602751 eV  dr2=1.00e2  M=0.000 μB ∫|m|=10.233 μB
SCF iter   2: F=-140393.420436 eV  dr2=3.17e1  M=0.000 μB ∫|m|=8.574 μB
SCF iter  11: F=-140410.286173 eV  dr2=1.13e-4  M=0.000 μB ∫|m|=0.064 μB
SCF iter  20: F=-140410.286343 eV  dr2=6.38e-11  M=0.000 μB ∫|m|=0.000 μB
SCF converged after 20 iterations
Magnetization: 0.0000 μB (248.0000 up, 248.0000 down)
Absolute magnetization: 0.0001 μB (∫|ρ↑−ρ↓|, with the PAW one-centre terms)
E sigma→0 (E₀):  -140410.286343 eV

Our DFT code, spin-polarised r²SCAN, polymorph S1464, seeded moments: opposed 2 (some lines and columns)
Crystal: 60 atoms, lattice volume = 963.996 Å³
Starting moments: Σ|m| = 60 μB on 60 of 60 sites
SCF iter   1: F=-140352.647476 eV  dr2=1.01e2  M=0.000 μB ∫|m|=10.039 μB
SCF iter   2: F=-140393.480970 eV  dr2=3.17e1  M=0.000 μB ∫|m|=8.402 μB
SCF iter  11: F=-140410.286182 eV  dr2=1.01e-4  M=0.000 μB ∫|m|=0.064 μB
SCF iter  20: F=-140410.286343 eV  dr2=6.35e-11  M=0.000 μB ∫|m|=0.000 μB
SCF converged after 20 iterations
Magnetization: 0.0000 μB (248.0000 up, 248.0000 down)
Absolute magnetization: 0.0001 μB (∫|ρ↑−ρ↓|, with the PAW one-centre terms)
E sigma→0 (E₀):  -140410.286343 eV

Our DFT code, spin-polarised r²SCAN, polymorph S1473, seeded moments: parallel (some lines and columns)
Crystal: 30 atoms, lattice volume = 473.480 Å³
Starting moments: Σ|m| = 30 μB on 30 of 30 sites
SCF iter   1: F=-70178.910185 eV  dr2=4.76e1  M=0.000 μB ∫|m|=4.306 μB
SCF iter   2: F=-70198.336075 eV  dr2=1.44e1  M=0.000 μB ∫|m|=3.293 μB
SCF iter  10: F=-70205.144839 eV  dr2=9.87e-5  M=0.000 μB ∫|m|=0.270 μB
SCF iter  18: F=-70205.146922 eV  dr2=4.01e-10  M=0.000 μB ∫|m|=0.000 μB
SCF converged after 18 iterations
Magnetization: 0.0000 μB (124.0000 up, 124.0000 down)
Absolute magnetization: 0.0000 μB (∫|ρ↑−ρ↓|, with the PAW one-centre terms)
E sigma→0 (E₀):  -70205.146922 eV

Our DFT code, spin-polarised r²SCAN, polymorph S1473, seeded moments: opposed 1 (some lines and columns)
Crystal: 30 atoms, lattice volume = 473.480 Å³
Starting moments: Σ|m| = 30 μB on 30 of 30 sites
SCF iter   1: F=-70179.252488 eV  dr2=4.62e1  M=0.000 μB ∫|m|=5.549 μB
SCF iter   2: F=-70197.939319 eV  dr2=1.43e1  M=0.000 μB ∫|m|=4.724 μB
SCF iter  10: F=-70205.144821 eV  dr2=8.15e-5  M=0.000 μB ∫|m|=0.238 μB
SCF iter  19: F=-70205.146922 eV  dr2=1.50e-10  M=0.000 μB ∫|m|=0.000 μB
SCF converged after 19 iterations
Magnetization: 0.0000 μB (124.0000 up, 124.0000 down)
Absolute magnetization: 0.0000 μB (∫|ρ↑−ρ↓|, with the PAW one-centre terms)
E sigma→0 (E₀):  -70205.146922 eV

Our DFT code, spin-polarised r²SCAN, polymorph S1473, seeded moments: opposed 2 (some lines and columns)
Crystal: 30 atoms, lattice volume = 473.480 Å³
Starting moments: Σ|m| = 30 μB on 30 of 30 sites
SCF iter   1: F=-70179.111692 eV  dr2=4.65e1  M=0.000 μB ∫|m|=4.877 μB
SCF iter   2: F=-70197.992052 eV  dr2=1.43e1  M=0.000 μB ∫|m|=4.071 μB
SCF iter  10: F=-70205.144779 eV  dr2=8.52e-5  M=0.000 μB ∫|m|=0.235 μB
SCF iter  19: F=-70205.146922 eV  dr2=1.71e-10  M=0.000 μB ∫|m|=0.000 μB
SCF converged after 19 iterations
Magnetization: 0.0000 μB (124.0000 up, 124.0000 down)
Absolute magnetization: 0.0000 μB (∫|ρ↑−ρ↓|, with the PAW one-centre terms)
E sigma→0 (E₀):  -70205.146922 eV

Our DFT code, spin-polarised r²SCAN, polymorph S1475, seeded moments: parallel (some lines and columns)
Crystal: 30 atoms, lattice volume = 472.374 Å³
Starting moments: Σ|m| = 30 μB on 30 of 30 sites
SCF iter   1: F=-70178.858478 eV  dr2=4.76e1  M=0.000 μB ∫|m|=4.298 μB
SCF iter   2: F=-70198.340186 eV  dr2=1.44e1  M=0.000 μB ∫|m|=3.289 μB
SCF iter  10: F=-70205.134161 eV  dr2=1.18e-4  M=0.000 μB ∫|m|=0.274 μB
SCF iter  18: F=-70205.136322 eV  dr2=6.79e-10  M=0.000 μB ∫|m|=0.000 μB
SCF converged after 18 iterations
Magnetization: 0.0000 μB (124.0000 up, 124.0000 down)
Absolute magnetization: 0.0000 μB (∫|ρ↑−ρ↓|, with the PAW one-centre terms)
E sigma→0 (E₀):  -70205.136322 eV

Our DFT code, spin-polarised r²SCAN, polymorph S1475, seeded moments: opposed 1 (some lines and columns)
Crystal: 30 atoms, lattice volume = 472.374 Å³
Starting moments: Σ|m| = 30 μB on 30 of 30 sites
SCF iter   1: F=-70179.208563 eV  dr2=4.63e1  M=0.000 μB ∫|m|=5.182 μB
SCF iter   2: F=-70197.952519 eV  dr2=1.43e1  M=0.000 μB ∫|m|=4.396 μB
SCF iter  10: F=-70205.133627 eV  dr2=1.02e-4  M=0.000 μB ∫|m|=0.238 μB
SCF iter  19: F=-70205.136322 eV  dr2=1.52e-10  M=0.000 μB ∫|m|=0.000 μB
SCF converged after 19 iterations
Magnetization: 0.0000 μB (124.0000 up, 124.0000 down)
Absolute magnetization: 0.0000 μB (∫|ρ↑−ρ↓|, with the PAW one-centre terms)
E sigma→0 (E₀):  -70205.136322 eV

Our DFT code, spin-polarised r²SCAN, polymorph S1475, seeded moments: opposed 2 (some lines and columns)
Crystal: 30 atoms, lattice volume = 472.374 Å³
Starting moments: Σ|m| = 30 μB on 30 of 30 sites
SCF iter   1: F=-70179.228360 eV  dr2=4.63e1  M=0.000 μB ∫|m|=4.966 μB
SCF iter   2: F=-70197.993641 eV  dr2=1.43e1  M=0.000 μB ∫|m|=4.172 μB
SCF iter  10: F=-70205.133612 eV  dr2=9.57e-5  M=0.000 μB ∫|m|=0.240 μB
SCF iter  19: F=-70205.136322 eV  dr2=1.42e-10  M=0.000 μB ∫|m|=0.000 μB
SCF converged after 19 iterations
Magnetization: 0.0000 μB (124.0000 up, 124.0000 down)
Absolute magnetization: 0.0000 μB (∫|ρ↑−ρ↓|, with the PAW one-centre terms)
E sigma→0 (E₀):  -70205.136322 eV

Our DFT code, spin-polarised r²SCAN, polymorph S1479 (state S1481), seeded moments: parallel (some lines and columns)
Crystal: 30 atoms, lattice volume = 472.614 Å³
Starting moments: Σ|m| = 30 μB on 30 of 30 sites
SCF iter   1: F=-70179.024056 eV  dr2=4.73e1  M=0.000 μB ∫|m|=4.301 μB
SCF iter   2: F=-70198.392858 eV  dr2=1.42e1  M=0.000 μB ∫|m|=3.293 μB
SCF iter  10: F=-70205.118558 eV  dr2=1.21e-4  M=0.000 μB ∫|m|=0.276 μB
SCF iter  18: F=-70205.120751 eV  dr2=4.10e-10  M=0.000 μB ∫|m|=0.000 μB
SCF converged after 18 iterations
Magnetization: 0.0000 μB (124.0000 up, 124.0000 down)
Absolute magnetization: 0.0000 μB (∫|ρ↑−ρ↓|, with the PAW one-centre terms)
E sigma→0 (E₀):  -70205.120751 eV

Our DFT code, spin-polarised r²SCAN, polymorph S1479 (state S1481), seeded moments: opposed 1 (some lines and columns)
Crystal: 30 atoms, lattice volume = 472.614 Å³
Starting moments: Σ|m| = 30 μB on 30 of 30 sites
SCF iter   1: F=-70179.381265 eV  dr2=4.59e1  M=0.000 μB ∫|m|=5.476 μB
SCF iter   2: F=-70198.000755 eV  dr2=1.41e1  M=0.000 μB ∫|m|=4.677 μB
SCF iter  10: F=-70205.118425 eV  dr2=1.11e-4  M=0.000 μB ∫|m|=0.246 μB
SCF iter  19: F=-70205.120751 eV  dr2=1.45e-10  M=0.000 μB ∫|m|=0.000 μB
SCF converged after 19 iterations
Magnetization: 0.0000 μB (124.0000 up, 124.0000 down)
Absolute magnetization: 0.0000 μB (∫|ρ↑−ρ↓|, with the PAW one-centre terms)
E sigma→0 (E₀):  -70205.120751 eV

Our DFT code, spin-polarised r²SCAN, polymorph S1479 (state S1481), seeded moments: opposed 2 (some lines and columns)
Crystal: 30 atoms, lattice volume = 472.614 Å³
Starting moments: Σ|m| = 30 μB on 30 of 30 sites
SCF iter   1: F=-70179.415374 eV  dr2=4.60e1  M=0.000 μB ∫|m|=5.060 μB
SCF iter   2: F=-70198.052529 eV  dr2=1.41e1  M=0.000 μB ∫|m|=4.272 μB
SCF iter  10: F=-70205.118445 eV  dr2=1.08e-4  M=0.000 μB ∫|m|=0.236 μB
SCF iter  19: F=-70205.120751 eV  dr2=1.48e-10  M=0.000 μB ∫|m|=0.000 μB
SCF converged after 19 iterations
Magnetization: 0.0000 μB (124.0000 up, 124.0000 down)
Absolute magnetization: 0.0000 μB (∫|ρ↑−ρ↓|, with the PAW one-centre terms)
E sigma→0 (E₀):  -70205.120751 eV

Our DFT code, spin-polarised r²SCAN, polymorph S1487, seeded moments: parallel (some lines and columns)
Crystal: 60 atoms, lattice volume = 943.039 Å³
Starting moments: Σ|m| = 60 μB on 60 of 60 sites
SCF iter   1: F=-140357.866511 eV  dr2=9.48e1  M=0.000 μB ∫|m|=8.594 μB
SCF iter   2: F=-140396.655834 eV  dr2=2.86e1  M=0.000 μB ∫|m|=6.580 μB
SCF iter  10: F=-140410.186928 eV  dr2=2.15e-4  M=0.000 μB ∫|m|=0.529 μB
SCF iter  18: F=-140410.190918 eV  dr2=7.34e-10  M=0.000 μB ∫|m|=0.000 μB
SCF converged after 18 iterations
Magnetization: 0.0000 μB (248.0000 up, 248.0000 down)
Absolute magnetization: 0.0001 μB (∫|ρ↑−ρ↓|, with the PAW one-centre terms)
E sigma→0 (E₀):  -140410.190918 eV

Our DFT code, spin-polarised r²SCAN, polymorph S1487, seeded moments: opposed 1 (some lines and columns)
Crystal: 60 atoms, lattice volume = 943.039 Å³
Starting moments: Σ|m| = 60 μB on 60 of 60 sites
SCF iter   1: F=-140358.510940 eV  dr2=9.22e1  M=0.000 μB ∫|m|=10.606 μB
SCF iter   2: F=-140395.919714 eV  dr2=2.83e1  M=0.000 μB ∫|m|=8.996 μB
SCF iter  10: F=-140410.186817 eV  dr2=1.63e-4  M=0.000 μB ∫|m|=0.454 μB
SCF iter  19: F=-140410.190918 eV  dr2=2.31e-10  M=0.000 μB ∫|m|=0.000 μB
SCF converged after 19 iterations
Magnetization: 0.0000 μB (248.0000 up, 248.0000 down)
Absolute magnetization: 0.0001 μB (∫|ρ↑−ρ↓|, with the PAW one-centre terms)
E sigma→0 (E₀):  -140410.190918 eV

Our DFT code, spin-polarised r²SCAN, polymorph S1487, seeded moments: opposed 2 (some lines and columns)
Crystal: 60 atoms, lattice volume = 943.039 Å³
Starting moments: Σ|m| = 60 μB on 60 of 60 sites
SCF iter   1: F=-140358.294396 eV  dr2=9.27e1  M=0.000 μB ∫|m|=9.909 μB
SCF iter   2: F=-140395.992830 eV  dr2=2.84e1  M=0.000 μB ∫|m|=8.277 μB
SCF iter  10: F=-140410.186721 eV  dr2=1.68e-4  M=0.000 μB ∫|m|=0.460 μB
SCF iter  19: F=-140410.190918 eV  dr2=2.68e-10  M=0.000 μB ∫|m|=0.000 μB
SCF converged after 19 iterations
Magnetization: 0.0000 μB (248.0000 up, 248.0000 down)
Absolute magnetization: 0.0001 μB (∫|ρ↑−ρ↓|, with the PAW one-centre terms)
E sigma→0 (E₀):  -140410.190918 eV
